# Self-consistent phonons for S1: RbXeF3

Its self-consistent runs, the preliminary ones and those for corrections included. Energies and band edges depend on the cutoff and k-points, and different programs and functionals share no zero. A gap that is reported also takes in k-points off these meshes
| Program | Functional | Cutoff (eV) | Cell | Å³/atom | k-points | Energy (eV) | Band edges on its mesh (eV) | Pressure (GPa) | Largest force (eV/Å) |
| --- | --- | --- | --- | --- | --- | --- | --- | --- | --- |
| Our DFT code | r2scan+rvv10 | 500 | Rb4Xe4F12 | 21.357 | 13 | −44460.07518 | 2.3113 4.0220 | −0.263 | 0.1009 |
| Our DFT code | r2scan+rvv10 | 500 | Rb4Xe4F12 | 21.253 | 13 | −44460.07757 | 2.3552 4.1059 | −0.001 | 0.0015 |
| Our DFT code | r2scan+rvv10 | 500 | Rb4Xe4F12 | 21.253 | 36 | −44460.07761 | 2.3478 4.1059 | −0.001 | 0.0015 |
| Our DFT code | r2scan+rvv10 | 500 | Rb4Xe4F12 | 21.253 | 14 | −44460.07757 | 2.3551 4.1296 | −0.001 | 0.0014 |
| Our DFT code | r2scan+rvv10 | 500 | Rb12Xe12F36 | 22.201 | 5 | −133377.14819 | 2.3015 3.1925 | −0.320 | 2.3638 |
| Our DFT code | r2scan+rvv10 | 500 | Rb12Xe12F36 | 22.201 | 5 | −133377.55480 | 2.3821 3.3834 | 0.057 | 1.6756 |
| Our DFT code | r2scan+rvv10 | 500 | Rb12Xe12F36 | 22.201 | 5 | −133377.97872 | 1.9902 3.6821 | 0.229 | 1.9843 |
| Our DFT code | r2scan+rvv10 | 500 | Rb12Xe12F36 | 22.201 | 5 | −133377.05053 | 2.0133 3.5049 | −0.321 | 2.6672 |
| Our DFT code | r2scan+rvv10 | 500 | Rb12Xe12F36 | 22.201 | 5 | −133377.70202 | 2.1400 3.5194 | −0.338 | 3.0988 |
| Our DFT code | r2scan+rvv10 | 500 | Rb12Xe12F36 | 22.201 | 5 | −133377.50602 | 2.3067 3.3137 | −0.726 | 1.8131 |
| Our DFT code | r2scan+rvv10 | 500 | Rb12Xe12F36 | 22.201 | 5 | −133377.58792 | 2.1543 3.4319 | −0.191 | 2.4528 |
| Our DFT code | r2scan+rvv10 | 500 | Rb12Xe12F36 | 22.201 | 5 | −133378.04695 | 2.1119 3.5327 | −0.112 | 2.1425 |
| Our DFT code | r2scan+rvv10 | 500 | Rb12Xe12F36 | 22.201 | 5 | −133377.85333 | 2.2748 3.4721 | −0.541 | 1.7858 |
| Our DFT code | r2scan+rvv10 | 500 | Rb12Xe12F36 | 22.201 | 5 | −133377.27429 | 2.2326 3.6715 | 0.120 | 2.5628 |
| Our DFT code | r2scan+rvv10 | 500 | Rb12Xe12F36 | 22.201 | 5 | −133377.27010 | 2.2127 3.0982 | −0.249 | 1.8917 |
| Our DFT code | r2scan+rvv10 | 500 | Rb12Xe12F36 | 22.201 | 5 | −133377.50450 | 2.2512 3.4114 | −0.323 | 2.2163 |
| Our DFT code | r2scan+rvv10 | 500 | Rb12Xe12F36 | 22.201 | 5 | −133377.56939 | 2.1604 3.0900 | −0.114 | 3.2354 |
| Our DFT code | r2scan+rvv10 | 500 | Rb12Xe12F36 | 22.201 | 5 | −133377.31559 | 2.1623 3.4770 | 0.398 | 2.6922 |
